# Phonons of Tl2SnCl6 in DFT: K2Tl2Ag2Sn9Au3Cl27

Calculated with VASP (r²SCAN+rVV10) and phonopy.

## The displacements

| Run | Atom | Displacement (Å) | Energy above the undisplaced cell (meV) | Restoring force over displacement (eV/Å²) | Electronic steps |
| --- | --- | --- | --- | --- | --- |
| 1 | Cl 1 | −0.0058 0.0167 −0.0094 | 0.77 | 3.442 | 11 |
| 2 | Cl 1 | 0.0115 0.0134 0.0094 | 1.42 | 6.938 | 13 |
| 3 | Cl 1 | 0.0058 0.0033 −0.0189 | 0.71 | 3.219 | 14 |
| 4 | Cl 7 | −0.0058 0.0167 −0.0094 | 1.36 | 7.411 | 17 |
| 5 | Cl 7 | 0.0115 0.0134 0.0094 | 0.73 | 3.263 | 12 |
| 6 | Cl 7 | 0.0058 0.0033 −0.0189 | 0.55 | 3.531 | 16 |
| 7 | Cl 25 | −0.0058 0.0167 −0.0094 | 0.54 | 3.177 | 10 |
| 8 | Cl 25 | 0.0115 0.0134 0.0094 | 0.70 | 3.280 | 16 |
| 9 | Cl 25 | 0.0058 0.0033 −0.0189 | 1.42 | 7.038 | 15 |
| 10 | Sn 37 | −0.0058 0.0167 −0.0094 | 3.15 | 15.767 | 12 |
| 11 | Sn 37 | 0.0115 0.0134 0.0094 | 3.19 | 15.900 | 36 |
| 12 | Sn 37 | 0.0058 0.0033 −0.0189 | 3.15 | 15.765 | 13 |
| 13 | Tl 43 | −0.0058 0.0167 −0.0094 | 0.18 | 0.908 | 13 |
| 14 | Tl 43 | 0.0115 0.0134 0.0094 | 0.19 | 0.858 | 13 |
| 15 | Tl 43 | 0.0058 0.0033 −0.0189 | 0.18 | 0.863 | 13 |
| 16 | Cl 1 | 0.0058 −0.0167 0.0094 | 0.60 | 3.421 | 12 |
| 17 | Cl 1 | −0.0115 −0.0134 −0.0094 | 1.40 | 7.332 | 17 |
| 18 | Cl 1 | −0.0058 −0.0033 0.0189 | 0.59 | 3.222 | 19 |
| 19 | Cl 7 | 0.0058 −0.0167 0.0094 | 1.52 | 7.046 | 15 |
| 20 | Cl 7 | −0.0115 −0.0134 −0.0094 | 0.57 | 3.296 | 12 |
| 21 | Cl 7 | −0.0058 −0.0033 0.0189 | 0.84 | 3.484 | 19 |
| 22 | Cl 25 | 0.0058 −0.0167 0.0094 | 0.72 | 3.116 | 13 |
| 23 | Cl 25 | −0.0115 −0.0134 −0.0094 | 0.63 | 3.334 | 21 |
| 24 | Cl 25 | −0.0058 −0.0033 0.0189 | 1.41 | 7.253 | 18 |
| 25 | Tl 43 | 0.0058 −0.0167 0.0094 | 0.18 | 0.884 | 12 |
| 26 | Tl 43 | −0.0115 −0.0134 −0.0094 | 0.16 | 0.887 | 10 |
| 27 | Tl 43 | −0.0058 −0.0033 0.0189 | 0.17 | 0.909 | 14 |
| 28 | Sn 37 | 0.0058 −0.0167 0.0094 | 3.15 | 15.773 | 12 |
| 29 | Sn 37 | −0.0115 −0.0134 −0.0094 | 3.19 | 15.906 | 15 |
| 30 | Sn 37 | −0.0058 −0.0033 0.0189 | 3.16 | 15.787 | 12 |

## The run that the report quotes

```
DAV:   6    -0.105373046993E+04    0.30822E-03   -0.14279E-03  8952   0.286E-01    0.344E-01
DAV:   7    -0.105372989340E+04    0.57653E-03   -0.14200E-03  8616   0.195E-01    0.160E-01
DAV:   8    -0.105373004685E+04   -0.15345E-03   -0.44592E-04  9664   0.135E-01    0.506E-02
DAV:   9    -0.105373005265E+04   -0.58038E-05   -0.56675E-05  8808   0.376E-02    0.423E-02
DAV:  10    -0.105373006463E+04   -0.11977E-04   -0.75510E-06  4704   0.293E-02    0.406E-02
DAV:  11    -0.105373012375E+04   -0.59125E-04   -0.34623E-05  7216   0.320E-02    0.120E-02
DAV:  12    -0.105373012516E+04   -0.14081E-05   -0.90651E-06  5104   0.242E-02
   1 F= -.10537301E+04 E0= -.10537301E+04  d E =-.106663E-30
```

```
  FREE ENERGIE OF THE ION-ELECTRON SYSTEM (eV)
  ---------------------------------------------------
  free  energy   TOTEN  =     -1053.73012516 eV

  energy  without entropy=    -1053.73012516  energy(sigma->0) =    -1053.73012516
 POSITION                                       TOTAL-FORCE (eV/Angst)
 -----------------------------------------------------------------------------------
      5.18106     13.12188     -1.49693         0.001309     -0.002658      0.004591
      5.21903      5.03644     -7.20103        -0.003999      0.033481      0.042780
      1.71909     11.08187     -7.19953         0.001583     -0.003600      0.000176
      8.68450     11.09125     -7.19919        -0.000878     -0.003632      0.003082
      5.18456     17.13667     -7.19770         0.000730      0.000435      0.005425
      1.71560      7.06707     -1.49877        -0.000120     -0.000406      0.004923
      3.35715     16.15388     -1.34943        -0.001838      0.000346     -0.007106
      3.39512      8.06845     -7.05353         0.000805     -0.001089     -0.006999
      3.39162      4.05365     -1.35277        -0.001724      0.002764     -0.010656
      6.86058     14.12325     -7.05169        -0.000908      0.001452     -0.007742
      6.85708     10.10846     -1.35093         0.002300     -0.000175     -0.005420
      3.39862     12.08325    -12.75429         0.032483     -0.023175      0.037825
      3.54280     12.07075     -4.34432         0.003304     -0.001495      0.009255
      3.58077      3.98532    -10.04841         0.031646     -0.023687      0.051837
      0.08084     10.03074    -10.04692        -0.000592      0.001384      0.004096
      3.53930      8.05595      1.35645         0.000151      0.000057      0.006827
      3.54630     16.08555    -10.04508        -0.000880     -0.001042      0.007417
      0.07734      6.01595     -4.34615         0.002044     -0.002381      0.007634
      1.71889     15.10276     -4.19681        -0.000047      0.004656     -0.002235
      1.75686      7.01733     -9.90091        -0.000792      0.003824     -0.002651
      1.75336      3.00253     -4.20015         0.000992      0.000740     -0.007491
      5.22232     13.07213     -9.89907        -0.001729      0.000677     -0.004710
      5.21883      9.05733     -4.19831         0.000572      0.001835     -0.002827
     -1.74658      9.04795     -4.19865        -0.004830      0.036646      0.035118
      0.02361     12.00739     -4.22215        -0.074271     -0.034613      0.062650
      6.98901     12.01677     -4.22181        -0.005130      0.002494     -0.000512
      6.98552      8.00198      1.47896        -0.004813      0.003601     -0.004253
      3.52705      9.97677     -9.92441        -0.004940      0.004856     -0.003832
      3.52355      5.96197     -4.22364        -0.003265      0.002265     -0.003919
      6.99251     16.03157     -9.92257        -0.006733      0.002004     -0.000396
     -0.05109      8.12243     -7.17604         0.006540     -0.004081      0.001253
      6.91431      8.13181     -7.17570         0.003214     -0.004479      0.004570
      3.41437     14.17723     -7.17420         0.005055     -0.002739      0.000675
     -0.05459      4.10763     -1.47528         0.004932     -0.001606      0.001285
     -0.04760     12.13723    -12.87680        -0.071375     -0.044447      0.071919
      3.41087     10.16244     -1.47344         0.004634     -0.003930      0.004433
      1.73567     13.06111    -14.23213         0.092092      0.052336     -0.297452
      5.19994     11.08960     -2.84762        -0.003604      0.004926     -0.007725
      5.19645      7.07481      2.85314         0.002988     -0.001300     -0.001491
      1.73798      9.04960     -8.55022        -0.001835     -0.001430      0.003785
      1.73448      5.03480     -2.84946        -0.001163     -0.000124      0.004462
      5.20344     15.10440     -8.54838         0.003053     -0.001614     -0.001513
      1.71297     13.10775     -1.41895         0.000716      0.000849     -0.009206
      1.75094      5.02232     -7.12305        -0.008177      0.006969     -0.003869
     -1.74899     11.06774     -7.12155        -0.000350      0.000746      0.015085
      5.21641     11.07712     -7.12121        -0.001634     -0.000078      0.000243
      5.21291      7.06233     -1.42045        -0.002260     -0.000965      0.000688
      1.75444      9.03712    -12.82381         0.001073     -0.008263     -0.004196
      5.18698     15.11688     -4.27480         0.000777     -0.000189      0.001354
      5.22495      7.03145     -9.97889         0.001746     -0.008607     -0.003839
      1.72501     13.07688     -9.97740         0.002546      0.001811      0.015424
      5.18348     11.10209      1.42597         0.000674      0.000183      0.001104
      8.68691      9.07146     -4.27629         0.004929      0.001218     -0.007893
      1.72151      9.06208     -4.27663        -0.004999      0.009252     -0.001982
 -----------------------------------------------------------------------------------
    total drift:                               -0.001686      0.001943     -0.003552
```

## Frequencies at the wave vectors that the supercell holds, in THz

(0.500, 0.500, 0.500): 0.64 0.70 0.75 0.81 0.91 1.22 1.34 1.38 1.78 1.80 2.00 2.38 3.13 3.63 3.65 4.56 4.57 4.71 4.74 5.05 5.38 7.70 7.78 9.11 9.14 9.33 10.10

(0.000, 0.333, −0.333): 0.72 0.76 0.80 0.89 1.01 1.26 1.59 1.72 2.04 2.08 2.14 2.24 3.34 3.51 3.60 4.59 4.65 4.67 4.78 5.14 5.26 7.62 7.93 9.20 9.29 9.43 9.76

(0.500, −0.167, 0.167): 0.73 0.74 0.79 0.87 1.02 1.27 1.56 1.73 1.84 1.98 2.24 2.37 3.30 3.55 3.61 4.61 4.64 4.65 4.77 5.18 5.28 7.60 7.93 9.26 9.28 9.39 9.76

Further known sources of error: the electrons' incomplete convergence; the phonons' missing dipole–dipole term.
